# The vibrations under pressure: Mn2Si3S9O, polymorph F2

The nominal charges in Mn2Si3S9O are Mn +4, Si +4, S -2 and O -2.

Settings, polymorph F2 of Mn2Si3S9O
Our DFT code, 500 eV, 0 K, no spin–orbit coupling; structure and forces: r²SCAN+rVV10 with a Hubbard U of 3.3 eV on Mn
U of 3.3 eV on Mn: the same as in the magnetic calculations, where it is calculated by linear response
state that was run: F2-1
collinear spins, 0.0 μB in the cell: opposed moments (2 Mn up, 2 Mn down), reached from a parallel start; the lowest order of the magnetic calculations needs a larger cell
error bars cover: half the difference between squeezing and stretching; never the functional's error or temperature
not calculated: wave vectors other than Γ, pressures beyond these cells'

Modes at Γ under pressure, polymorph F2 of Mn2Si3S9O: those with the least and the greatest Grüneisen parameter, the one of highest frequency and the strongest Raman line (one mode can be several of these)
cm⁻¹    symmetry  cm⁻¹ per GPa  Grüneisen
79.5    A         -1.10 ± 0.46  -0.24
154.4   A         7.41 ± 0.14   0.83
379.5   A         5.56 ± 0.29   0.25
1110.0  A         11.21 ± 0.15  0.17
bulk modulus from these cells: 17.3 GPa
modes that soften by more than their error bar: 5 of 87

Wall time and hardware
Our DFT code, r²SCAN+rVV10+U with spin, the forces in the squeezed cell: 30 atoms (P1 at rest), 4×3×2 k-points, 500 eV, 4 s (median of 181 runs) on one NVIDIA H100 GPU
Our DFT code, r²SCAN+rVV10+U with spin, the forces in the stretched cell: 30 atoms (P1 at rest), 4×3×2 k-points, 500 eV, 5 s (median of 181 runs) on one NVIDIA H100 GPU
